# Tests for magnetic moments: Mn2Zn3Cu2Ni2Cl18

The nominal charges in Mn2Zn3Cu2Ni2Cl18 are Mn +2, Zn +2, Cu +2, Ni +2 and Cl -1.

Our DFT code, spin-polarised r²SCAN+U with U in eV of Cu 3.14, Mn 2.69, Ni 4.23, polymorph F1 (a further ordering), seeded moments: free atoms (some lines and columns)
Crystal: 54 atoms, lattice volume = 1127.199 Å³
Starting moments: Σ|m| = 33.23 μB on 22 of 54 sites
SCF iter   1: F=-122153.527725 eV  dr2=2.64e3  M=2.644 μB ∫|m|=4.983 μB
SCF iter   2: F=-124212.420931 eV  dr2=3.73e2  M=16.000 μB ∫|m|=18.603 μB
SCF iter  11: F=-124540.709013 eV  dr2=9.11e-1  M=32.000 μB ∫|m|=32.691 μB
SCF iter  21: F=-124541.321891 eV  dr2=1.34e-5  M=32.000 μB ∫|m|=32.685 μB
SCF converged after 21 iterations
Magnetization: 32.0000 μB (282.0000 up, 250.0000 down)
Absolute magnetization: 32.6261 μB (∫|ρ↑−ρ↓|, with the PAW one-centre terms)
E sigma→0 (E₀):  -124541.321891 eV

Our DFT code, spin-polarised r²SCAN+U with U in eV of Cu 3.14, Mn 2.69, Ni 4.23, polymorph F1 (a further ordering), seeded moments: nominal charges (some lines and columns)
Crystal: 54 atoms, lattice volume = 1127.199 Å³
Starting moments: Σ|m| = 31.63 μB on 22 of 54 sites
SCF iter   1: dr2=2.63e3  M=2.775 μB ∫|m|=6.030 μB
SCF iter   2: dr2=1.77e2  M=24.000 μB ∫|m|=24.928 μB
SCF iter  12: F=-124540.891475 eV  dr2=7.15e-1  M=32.000 μB ∫|m|=32.679 μB
SCF iter  22: F=-124541.321875 eV  dr2=2.70e-5  M=32.000 μB ∫|m|=32.685 μB
SCF converged after 22 iterations
Magnetization: 32.0000 μB (282.0000 up, 250.0000 down)
Absolute magnetization: 32.6259 μB (∫|ρ↑−ρ↓|, with the PAW one-centre terms)
E sigma→0 (E₀):  -124541.321875 eV

Our DFT code, spin-polarised r²SCAN+U with U in eV of Cu 3.14, Mn 2.69, Ni 4.23, polymorph F1 (a further ordering), seeded moments: last state (some lines and columns)
Crystal: 54 atoms, lattice volume = 1127.199 Å³
Starting moments: Σ|m| = 29.5 μB on 23 of 54 sites
SCF iter   1: dr2=2.67e3  M=2.376 μB ∫|m|=4.918 μB
SCF iter   2: dr2=2.07e2  M=22.218 μB ∫|m|=23.283 μB
SCF iter  12: F=-124541.059565 eV  dr2=3.90e-1  M=32.000 μB ∫|m|=32.694 μB
SCF iter  22: F=-124541.321897 eV  dr2=4.28e-6  M=32.000 μB ∫|m|=32.685 μB
SCF converged after 22 iterations
Magnetization: 32.0000 μB (282.0000 up, 250.0000 down)
Absolute magnetization: 32.6260 μB (∫|ρ↑−ρ↓|, with the PAW one-centre terms)
E sigma→0 (E₀):  -124541.321897 eV

Our DFT code, spin-polarised r²SCAN+U with U in eV of Cu 3.18, Mn 2.69, Ni 4.21, polymorph F3 (state S1180), seeded moments: free atoms (some lines and columns)
Crystal: 54 atoms, lattice volume = 1128.562 Å³
Starting moments: Σ|m| = 32.59 μB on 17 of 54 sites
SCF iter   1: F=-123431.995559 eV  dr2=1.30e3  M=11.924 μB ∫|m|=12.289 μB
SCF iter   2: F=-124385.450793 eV  dr2=1.83e2  M=16.072 μB ∫|m|=19.995 μB
SCF iter  10: F=-124541.092013 eV  dr2=8.51e-2  M=32.000 μB ∫|m|=32.761 μB
SCF iter  19: F=-124541.236725 eV  dr2=8.81e-6  M=32.000 μB ∫|m|=32.701 μB
SCF converged after 19 iterations
Magnetization: 32.0000 μB (282.0000 up, 250.0000 down)
Absolute magnetization: 32.6383 μB (∫|ρ↑−ρ↓|, with the PAW one-centre terms)
E sigma→0 (E₀):  -124541.236725 eV

Our DFT code, spin-polarised r²SCAN+U with U in eV of Cu 3.18, Mn 2.69, Ni 4.21, polymorph F3 (state S1180), seeded moments: nominal charges (some lines and columns)
Crystal: 54 atoms, lattice volume = 1128.562 Å³
Starting moments: Σ|m| = 30.99 μB on 17 of 54 sites
SCF iter   1: dr2=1.30e3  M=13.159 μB ∫|m|=13.801 μB
SCF iter   2: dr2=1.01e2  M=24.000 μB ∫|m|=25.289 μB
SCF iter  10: F=-124541.017913 eV  dr2=9.00e-2  M=32.000 μB ∫|m|=32.653 μB
SCF iter  19: F=-124541.236722 eV  dr2=1.04e-5  M=32.000 μB ∫|m|=32.700 μB
SCF converged after 19 iterations
Magnetization: 32.0000 μB (282.0000 up, 250.0000 down)
Absolute magnetization: 32.6378 μB (∫|ρ↑−ρ↓|, with the PAW one-centre terms)
E sigma→0 (E₀):  -124541.236722 eV

Our DFT code, spin-polarised r²SCAN+U with U in eV of Cu 3.18, Mn 2.69, Ni 4.21, polymorph F3 (state S1180), seeded moments: last state (some lines and columns)
Crystal: 54 atoms, lattice volume = 1128.562 Å³
Starting moments: Σ|m| = 28.99 μB on 19 of 54 sites
SCF iter   1: dr2=1.33e3  M=12.377 μB ∫|m|=12.733 μB
SCF iter   2: dr2=1.00e2  M=24.000 μB ∫|m|=25.131 μB
SCF iter   9: dr2=1.08e-1  M=32.000 μB ∫|m|=32.698 μB
SCF iter  16: F=-124541.236725 eV  dr2=2.01e-5  M=32.000 μB ∫|m|=32.700 μB
SCF converged after 16 iterations
Magnetization: 32.0000 μB (282.0000 up, 250.0000 down)
Absolute magnetization: 32.6379 μB (∫|ρ↑−ρ↓|, with the PAW one-centre terms)
E sigma→0 (E₀):  -124541.236725 eV

Our DFT code, spin-polarised r²SCAN+U with U in eV of Cu 3.15, Mn 2.71, Ni 4.2, polymorph S1409 (state S2285), seeded moments: free atoms (some lines and columns)
Crystal: 54 atoms, lattice volume = 1128.278 Å³
Starting moments: Σ|m| = 32.3 μB on 15 of 54 sites
SCF iter   1: F=-123481.158690 eV  dr2=1.25e3  M=11.254 μB ∫|m|=11.768 μB
SCF iter   2: F=-124377.961134 eV  dr2=1.90e2  M=16.049 μB ∫|m|=20.182 μB
SCF iter  10: F=-124541.026075 eV  dr2=6.63e-2  M=32.000 μB ∫|m|=32.755 μB
SCF iter  19: F=-124541.147483 eV  dr2=1.55e-5  M=32.000 μB ∫|m|=32.697 μB
SCF converged after 19 iterations
Magnetization: 32.0000 μB (282.0000 up, 250.0000 down)
Absolute magnetization: 32.6372 μB (∫|ρ↑−ρ↓|, with the PAW one-centre terms)
E sigma→0 (E₀):  -124541.147483 eV

Our DFT code, spin-polarised r²SCAN+U with U in eV of Cu 3.15, Mn 2.71, Ni 4.2, polymorph S1409 (state S2285), seeded moments: nominal charges (some lines and columns)
Crystal: 54 atoms, lattice volume = 1128.278 Å³
Starting moments: Σ|m| = 30.7 μB on 15 of 54 sites
SCF iter   1: dr2=1.25e3  M=12.878 μB ∫|m|=13.827 μB
SCF iter   2: dr2=9.28e1  M=24.000 μB ∫|m|=25.405 μB
SCF iter  11: F=-124541.015076 eV  dr2=1.06e-1  M=32.000 μB ∫|m|=32.647 μB
SCF iter  20: F=-124541.147459 eV  dr2=1.22e-5  M=32.000 μB ∫|m|=32.697 μB
SCF converged after 20 iterations
Magnetization: 32.0000 μB (282.0000 up, 250.0000 down)
Absolute magnetization: 32.6370 μB (∫|ρ↑−ρ↓|, with the PAW one-centre terms)
E sigma→0 (E₀):  -124541.147459 eV

Our DFT code, spin-polarised r²SCAN+U with U in eV of Cu 3.15, Mn 2.71, Ni 4.2, polymorph S1409 (state S2285), seeded moments: last state (some lines and columns)
Crystal: 54 atoms, lattice volume = 1128.278 Å³
Starting moments: Σ|m| = 28.8 μB on 18 of 54 sites
SCF iter   1: dr2=1.28e3  M=12.054 μB ∫|m|=12.675 μB
SCF iter   2: dr2=9.12e1  M=24.000 μB ∫|m|=25.245 μB
SCF iter   9: dr2=1.09e-1  M=32.000 μB ∫|m|=32.694 μB
SCF iter  16: F=-124541.147490 eV  dr2=1.65e-5  M=32.000 μB ∫|m|=32.697 μB
SCF converged after 16 iterations
Magnetization: 32.0000 μB (282.0000 up, 250.0000 down)
Absolute magnetization: 32.6368 μB (∫|ρ↑−ρ↓|, with the PAW one-centre terms)
E sigma→0 (E₀):  -124541.147490 eV

Our DFT code, spin-polarised r²SCAN+U with U in eV of Cu 3.14, Mn 2.7, Ni 4.21, polymorph S2152, seeded moments: free atoms (some lines and columns)
Crystal: 54 atoms, lattice volume = 1128.552 Å³
Starting moments: Σ|m| = 32.81 μB on 19 of 54 sites
SCF iter   1: F=-123403.201764 eV  dr2=1.33e3  M=11.230 μB ∫|m|=11.896 μB
SCF iter   2: F=-124389.491972 eV  dr2=1.77e2  M=16.631 μB ∫|m|=20.585 μB
SCF iter  10: F=-124540.995810 eV  dr2=1.62e-1  M=32.000 μB ∫|m|=32.741 μB
SCF iter  18: F=-124541.140763 eV  dr2=3.47e-5  M=32.000 μB ∫|m|=32.689 μB
SCF converged after 18 iterations
Magnetization: 32.0000 μB (282.0000 up, 250.0000 down)
Absolute magnetization: 32.6283 μB (∫|ρ↑−ρ↓|, with the PAW one-centre terms)
E sigma→0 (E₀):  -124541.140763 eV

Our DFT code, spin-polarised r²SCAN+U with U in eV of Cu 3.14, Mn 2.7, Ni 4.21, polymorph S2152, seeded moments: nominal charges (some lines and columns)
Crystal: 54 atoms, lattice volume = 1128.552 Å³
Starting moments: Σ|m| = 31.21 μB on 19 of 54 sites
SCF iter   1: dr2=1.33e3  M=12.627 μB ∫|m|=13.776 μB
SCF iter   2: dr2=9.56e1  M=24.000 μB ∫|m|=25.451 μB
SCF iter  11: F=-124541.007794 eV  dr2=1.04e-1  M=32.000 μB ∫|m|=32.641 μB
SCF iter  20: F=-124541.140739 eV  dr2=1.45e-5  M=32.000 μB ∫|m|=32.689 μB
SCF converged after 20 iterations
Magnetization: 32.0000 μB (282.0000 up, 250.0000 down)
Absolute magnetization: 32.6284 μB (∫|ρ↑−ρ↓|, with the PAW one-centre terms)
E sigma→0 (E₀):  -124541.140739 eV

Our DFT code, spin-polarised r²SCAN+U with U in eV of Cu 3.14, Mn 2.7, Ni 4.21, polymorph S2152, seeded moments: last state (some lines and columns)
Crystal: 54 atoms, lattice volume = 1128.552 Å³
Starting moments: Σ|m| = 29.17 μB on 21 of 54 sites
SCF iter   1: dr2=1.37e3  M=11.490 μB ∫|m|=12.305 μB
SCF iter   2: dr2=9.23e1  M=24.000 μB ∫|m|=25.197 μB
SCF iter   9: dr2=1.13e-1  M=32.000 μB ∫|m|=32.691 μB
SCF iter  17: F=-124541.140777 eV  dr2=1.68e-5  M=32.000 μB ∫|m|=32.689 μB
SCF converged after 17 iterations
Magnetization: 32.0000 μB (282.0000 up, 250.0000 down)
Absolute magnetization: 32.6283 μB (∫|ρ↑−ρ↓|, with the PAW one-centre terms)
E sigma→0 (E₀):  -124541.140777 eV

Our DFT code, spin-polarised r²SCAN+U with U in eV of Cu 3.13, Mn 2.7, Ni 4.21, polymorph S2313, seeded moments: free atoms (some lines and columns)
Crystal: 54 atoms, lattice volume = 1132.537 Å³
Starting moments: Σ|m| = 32.66 μB on 18 of 54 sites
SCF iter   1: F=-123367.629330 eV  dr2=1.37e3  M=10.889 μB ∫|m|=11.549 μB
SCF iter   2: F=-124384.663252 eV  dr2=1.83e2  M=16.400 μB ∫|m|=20.330 μB
SCF iter  10: F=-124541.024239 eV  dr2=1.50e-1  M=32.000 μB ∫|m|=32.730 μB
SCF iter  18: F=-124541.173672 eV  dr2=4.57e-5  M=32.000 μB ∫|m|=32.674 μB
SCF converged after 18 iterations
Magnetization: 32.0000 μB (282.0000 up, 250.0000 down)
Absolute magnetization: 32.6154 μB (∫|ρ↑−ρ↓|, with the PAW one-centre terms)
E sigma→0 (E₀):  -124541.173672 eV

Our DFT code, spin-polarised r²SCAN+U with U in eV of Cu 3.13, Mn 2.7, Ni 4.21, polymorph S2313, seeded moments: nominal charges (some lines and columns)
Crystal: 54 atoms, lattice volume = 1132.537 Å³
Starting moments: Σ|m| = 31.06 μB on 18 of 54 sites
SCF iter   1: dr2=1.36e3  M=11.988 μB ∫|m|=13.118 μB
SCF iter   2: dr2=9.63e1  M=24.000 μB ∫|m|=25.539 μB
SCF iter  11: F=-124541.037198 eV  dr2=1.02e-1  M=32.000 μB ∫|m|=32.630 μB
SCF iter  20: F=-124541.173656 eV  dr2=2.14e-5  M=32.000 μB ∫|m|=32.674 μB
SCF converged after 20 iterations
Magnetization: 32.0000 μB (282.0000 up, 250.0000 down)
Absolute magnetization: 32.6154 μB (∫|ρ↑−ρ↓|, with the PAW one-centre terms)
E sigma→0 (E₀):  -124541.173656 eV

Our DFT code, spin-polarised r²SCAN+U with U in eV of Cu 3.13, Mn 2.7, Ni 4.21, polymorph S2313, seeded moments: last state (some lines and columns)
Crystal: 54 atoms, lattice volume = 1132.537 Å³
Starting moments: Σ|m| = 29.37 μB on 23 of 54 sites
SCF iter   1: dr2=1.40e3  M=11.381 μB ∫|m|=12.186 μB
SCF iter   2: dr2=9.33e1  M=24.000 μB ∫|m|=25.310 μB
SCF iter   9: dr2=1.08e-1  M=32.000 μB ∫|m|=32.675 μB
SCF iter  16: F=-124541.173683 eV  dr2=4.49e-5  M=32.000 μB ∫|m|=32.673 μB
SCF converged after 16 iterations
Magnetization: 32.0000 μB (282.0000 up, 250.0000 down)
Absolute magnetization: 32.6152 μB (∫|ρ↑−ρ↓|, with the PAW one-centre terms)
E sigma→0 (E₀):  -124541.173683 eV
